# Phonons of GdAlO3 in DFT: KGdAl8O14

Calculated with VASP (r²SCAN+rVV10) and phonopy.

## The displacements

| Run | Atom | Displacement (Å) | Energy above the undisplaced cell (meV) | Restoring force over displacement (eV/Å²) | Electronic steps |
| --- | --- | --- | --- | --- | --- |
| 1 | O 1 | 0.0000 0.0000 −0.0200 | 1.96 | 15.248 | 26 |
| 2 | O 1 | −0.0101 −0.0141 −0.0100 | 2.03 | 15.462 | 24 |
| 3 | O 1 | −0.0101 0.0141 0.0100 | 4.81 | 11.788 | 25 |
| 4 | O 33 | −0.0101 −0.0141 −0.0100 | 4.27 | 16.815 | 25 |
| 5 | O 33 | 0.0000 0.0000 −0.0200 | 4.72 | 12.389 | 26 |
| 6 | Al 49 | 0.0000 0.0000 −0.0200 | 4.38 | 20.520 | 23 |
| 7 | Al 49 | −0.0101 −0.0141 −0.0100 | 4.56 | 21.457 | 25 |
| 8 | Al 49 | −0.0101 0.0141 0.0100 | 4.15 | 19.400 | 25 |
| 9 | Gd 65 | −0.0101 −0.0141 −0.0100 | 2.58 | 14.494 | 24 |
| 10 | Gd 65 | 0.0000 0.0000 −0.0200 | 3.40 | 14.956 | 23 |
| 11 | O 1 | 0.0000 0.0000 0.0200 | 4.75 | 15.539 | 25 |
| 12 | O 1 | 0.0101 0.0141 0.0100 | 4.78 | 15.801 | 24 |
| 13 | O 1 | 0.0101 −0.0141 −0.0100 | 0.55 | 12.325 | 26 |
| 14 | O 33 | 0.0101 0.0141 0.0100 | 2.94 | 16.532 | 25 |
| 15 | O 33 | 0.0000 0.0000 0.0200 | 0.48 | 12.926 | 24 |
| 16 | Gd 65 | 0.0101 0.0141 0.0100 | 3.81 | 14.784 | 25 |
| 17 | Gd 65 | 0.0000 0.0000 0.0200 | 2.63 | 14.508 | 24 |
| 18 | Al 49 | 0.0000 0.0000 0.0200 | 4.38 | 20.520 | 25 |
| 19 | Al 49 | 0.0101 0.0141 0.0100 | 4.56 | 21.457 | 26 |
| 20 | Al 49 | 0.0101 −0.0141 −0.0100 | 4.15 | 19.401 | 26 |

## The run that the report quotes

```
DAV:  19    -0.131979665236E+04   -0.17793E-03   -0.25801E-03  3464   0.126E-01    0.183E+00
DAV:  20    -0.131979675679E+04   -0.10443E-03   -0.68966E-04  3000   0.128E-01    0.866E-01
DAV:  21    -0.131979676651E+04   -0.97170E-05   -0.24867E-04  3304   0.491E-02    0.424E-01
DAV:  22    -0.131979678434E+04   -0.17831E-04   -0.71462E-05  3032   0.240E-02    0.812E-02
DAV:  23    -0.131979679650E+04   -0.12158E-04   -0.23784E-05  2384   0.177E-02    0.351E-01
DAV:  24    -0.131979679230E+04    0.41914E-05   -0.19287E-06  1360   0.149E-02    0.806E-02
DAV:  25    -0.131979679012E+04    0.21872E-05   -0.21075E-06  1296   0.658E-03
   1 F= -.13197968E+04 E0= -.13197968E+04  d E =-.793876E-49  mag=   112.0000
```

```
  FREE ENERGIE OF THE ION-ELECTRON SYSTEM (eV)
  ---------------------------------------------------
  free  energy   TOTEN  =     -1319.79679012 eV

  energy  without entropy=    -1319.79679012  energy(sigma->0) =    -1319.79679012
 POSITION                                       TOTAL-FORCE (eV/Angst)
 -----------------------------------------------------------------------------------
     -1.13894     -0.28840     -1.48734         0.039311     -0.077539     -0.072368
     -1.13894     -0.28840     -6.72281         0.050746     -0.076752     -0.061462
     -6.42424     -0.28840     -1.48734         0.043236     -0.078939     -0.083214
     -6.42424     -0.28840     -6.72281         0.054828     -0.075522     -0.009083
     -6.78902      0.28840     -9.34055        -0.057047      0.079074     -0.010340
     -6.78902      0.28840     -4.10508        -0.044495      0.073646     -0.083151
     -1.50372      0.28840     -9.34055        -0.051270      0.076403     -0.069016
     -1.50372      0.28840     -4.10508        -0.039105      0.075679     -0.071781
     -3.78159     -3.42225    -11.60134         0.042927      0.071940      0.068553
     -3.78159     -3.42225     -6.36587         0.038918      0.083107      0.067027
     -3.78159      3.99905     -6.36587         0.037607      0.072990      0.066155
     -3.78159      3.99905     -1.13040         0.041813      0.083109      0.075207
     -4.14637     -3.99905     -3.74813        -0.040395     -0.071443      0.073617
     -4.14637     -3.99905     -8.98360        -0.039944     -0.077722      0.067865
     -4.14637      3.42225      1.48734        -0.041109     -0.074245      0.069558
     -4.14637      3.42225     -3.74813        -0.043459     -0.079310      0.068478
     -9.43168      0.28840     -8.98360        -0.031352      0.078592      0.125212
     -9.43168      0.28840     -3.74813        -0.038207      0.074305      0.054754
     -4.14637      0.28840     -8.98360        -0.030825      0.076463      0.076431
     -4.14637      0.28840     -3.74813        -0.042218      0.075689      0.065589
     -3.78159     -0.28840     -1.13040         0.043088     -0.077386      0.066755
     -3.78159     -0.28840     -6.36587         0.031014     -0.076668      0.069523
     -9.06690     -0.28840     -1.13040         0.037785     -0.079417      0.055465
     -9.06690     -0.28840     -6.36587         0.017961     -0.075586      0.137270
     -6.78902      3.42225      1.13040        -0.039862     -0.070622     -0.062994
     -6.78902      3.42225     -4.10508        -0.044086     -0.080757     -0.071974
     -6.78902     -3.99905     -4.10508        -0.042759     -0.070562     -0.071120
     -6.78902     -3.99905     -9.34055        -0.038688     -0.081811     -0.069664
     -6.42424      3.99905     -6.72281         0.039042      0.073439     -0.070211
     -6.42424      3.99905     -1.48734         0.041274      0.078402     -0.069143
     -6.42424     -3.42225    -11.95828         0.042461      0.074989     -0.070836
     -6.42424     -3.42225     -6.72281         0.042037      0.081194     -0.065028
     -5.35971      5.56598      0.38296        -0.034897      0.009126      0.100955
     -5.35971      5.56598     -4.85251        -0.048782     -0.008358      0.108664
     -5.35971     -1.85533     -4.85251        -0.049957      0.006859      0.101221
     -5.35971     -1.85533    -10.08798        -0.034129     -0.010962      0.109156
     -7.85356      1.85533     -7.47024         0.040571      0.003033      0.153376
     -7.85356      1.85533     -2.23477         0.043539      0.000403      0.098545
     -2.56825      1.85533     -7.47024         0.041415     -0.001204      0.110879
     -2.56825      1.85533     -2.23477         0.043149      0.000487      0.107252
     -2.71705     -1.85533     -3.00070        -0.042446      0.000715     -0.109789
     -2.71705     -1.85533     -8.23617        -0.044156     -0.000987     -0.106166
     -8.00236     -1.85533     -3.00070        -0.042030      0.000644     -0.118517
     -8.00236     -1.85533     -8.23617        -0.044976      0.003911     -0.063540
     -5.21091     -5.56598    -10.85391         0.051621     -0.011861     -0.108672
     -5.21091     -5.56598     -5.61844         0.035749      0.006082     -0.116660
     -5.21091      1.85533     -5.61844         0.036883     -0.009176     -0.109111
     -5.21091      1.85533     -0.38296         0.050824      0.008341     -0.116911
     -7.92796      0.00000     -7.83321         0.007341      0.009051     -0.410408
     -7.92796      0.00000     -2.61774         0.000218      0.000637      0.014762
     -2.64265      0.00000     -7.85321        -0.000054      0.003200     -0.010187
     -2.64265      0.00000     -2.61774        -0.000043     -0.000142      0.004099
      0.00000      0.00000      0.00000         0.016863      0.003850      0.019717
      0.00000      0.00000     -5.23547        -0.026187      0.005005      0.019803
     -5.28531      0.00000      0.00000        -0.026046      0.005094      0.019616
     -5.28531      0.00000     -5.23547         0.017055      0.003788      0.019704
     -5.28531     -3.71065     -5.23547         0.003352     -0.009469      0.000200
     -5.28531     -3.71065    -10.47094        -0.003126      0.008542      0.000292
     -5.28531      3.71065      0.00000        -0.002402     -0.009487      0.000201
     -5.28531      3.71065     -5.23547         0.002699      0.006534      0.000295
     -2.64265     -3.71065     -2.61774        -0.000709      0.006832     -0.004159
     -2.64265     -3.71065     -7.85321         0.000277     -0.001839      0.002990
     -2.64265      3.71065      2.61774         0.000267     -0.001877      0.002976
     -2.64265      3.71065     -2.61774        -0.000715      0.006958     -0.004238
     -8.12980      1.85533      0.04403        -0.066406     -0.051811      0.061782
     -8.12980      1.85533     -5.19144        -0.076757      0.043144      0.058636
     -2.84449      1.85533      0.04403        -0.077395     -0.005511      0.019196
     -2.84449      1.85533     -5.19144        -0.075769      0.004655      0.018525
     -5.08347     -1.85533     -2.57371         0.075652     -0.000138      0.025447
     -5.08347     -1.85533     -7.80918         0.079968     -0.007727     -0.007377
     -5.08347      5.56598      2.66177         0.076722     -0.000229      0.026283
     -5.08347      5.56598     -2.57371         0.078657     -0.002699     -0.017091
     -5.48715      1.85533     -7.89724        -0.074983     -0.002336     -0.052434
     -5.48715      1.85533     -2.66177        -0.076380      0.000580     -0.009026
     -5.48715     -5.56598    -13.13271        -0.072882     -0.007147     -0.042792
     -5.48715     -5.56598     -7.89724        -0.077700      0.000706     -0.009740
     -2.44081     -1.85533    -10.51497         0.077317      0.004856     -0.016962
     -2.44081     -1.85533     -5.27950         0.076018     -0.005147     -0.016402
     -7.72612     -1.85533    -10.51497         0.076724      0.042655      0.022610
     -7.72612     -1.85533     -5.27950         0.086817     -0.052322      0.026923
 -----------------------------------------------------------------------------------
    total drift:                               -0.000133     -0.000652      0.000326
```

## Frequencies at the wave vectors that the supercell holds, in THz

(0.500, 0.500, 0.000): 2.25 2.25 2.77 2.77 3.28 3.28 3.61 3.61 3.62 3.62 4.69 4.69 7.46 7.46 7.65 7.65 7.76 7.76 10.29 10.29 10.43 10.43 10.47 10.47 10.74 10.74 10.88 10.88 11.44 11.44 12.31 12.31 12.62 12.62 12.68 12.68 13.44 13.44 13.51 13.51 14.74 14.74 16.29 16.29 16.43 16.43 17.34 17.34 18.70 18.70 19.39 19.39 19.60 19.60 20.13 20.13 20.27 20.27 21.70 21.70

(0.500, 0.000, 0.500): 2.74 2.74 3.05 3.05 3.32 3.32 3.57 3.57 3.78 3.78 4.02 4.02 6.76 6.76 7.38 7.38 8.02 8.02 8.15 8.15 8.88 8.88 9.37 9.37 11.16 11.16 11.26 11.26 12.03 12.03 12.93 12.93 12.96 12.96 13.36 13.36 14.28 14.28 14.36 14.36 14.68 14.68 14.93 14.93 17.11 17.11 17.52 17.52 17.59 17.59 17.86 17.86 18.55 18.55 18.70 18.70 22.55 22.55 22.70 22.70

(0.000, 0.500, 0.500): 2.80 2.80 2.80 2.80 3.27 3.27 3.27 3.27 4.13 4.13 4.13 4.13 7.22 7.22 7.22 7.22 7.71 7.71 7.71 7.71 10.33 10.33 10.33 10.33 11.16 11.16 11.16 11.16 12.51 12.51 12.51 12.51 13.04 13.04 13.04 13.04 14.55 14.55 14.55 14.55 14.99 14.99 14.99 14.99 17.43 17.43 17.43 17.43 17.84 17.84 17.84 17.84 18.10 18.10 18.10 18.10 22.55 22.55 22.55 22.55

Further known sources of error: the mesh of k-points or wave vectors.
